# A swap for S248: BaZn3Au5

Its self-consistent runs, the preliminary ones and those for corrections included. Energies and band edges depend on the cutoff and k-points, and different programs and functionals share no zero
| Program | Functional | Cutoff (eV) | Cell | Å³/atom | k-points | Energy (eV) | Pressure (GPa) | Largest force (eV/Å) |
| --- | --- | --- | --- | --- | --- | --- | --- | --- |
| Our DFT code | r2scan+rvv10 | 500 | Ba2Au10Zn6 | 20.176 | 14 | −163484.26182 | −0.316 | 0.0560 |
| Our DFT code | r2scan+rvv10 | 500 | Ba2Au10Zn6 | 20.105 | 58 | −163484.18229 | −0.009 | 0.0032 |
| Our DFT code | r2scan+rvv10 | 500 | Ba2Au10Zn6 | 20.105 | 136 | −163484.18092 | 0.016 | 0.0252 |
| Our DFT code | r2scan+rvv10 | 500 | Ba6Au30Zn18 | 20.105 | 10 | −490452.26824 | −0.059 | 0.0057 |
| Our DFT code | r2scan+rvv10 | 500 | Ba6Au30Zn18 | 20.105 | 10 | −490452.44472 | −0.048 | 0.0160 |
| Our DFT code | r2scan+rvv10 | 500 | Ba6Au30Zn18 | 20.105 | 10 | −490452.34218 | −0.013 | 0.0283 |
| Our DFT code | r2scan+rvv10 | 500 | Ba2Au10Zn6 | 20.105 | 218 | −163484.18096 | 0.015 | 0.0267 |
| Our DFT code | r2scan+rvv10 | 500 | Ba2Au10Zn6 | 20.105 | 71 | −163484.19056 |  |  |
| Our DFT code | r2scan+rvv10 | 500 | Ba2Au10Zn6 | 20.105 | 28 | −163484.15460 | 0.026 | 0.0583 |
| Our DFT code | r2scan+rvv10 | 500 | Ba6Au30Zn18 | 20.105 | 74 | −490452.52082 | −0.054 | 0.0473 |
| Our DFT code | r2scan+rvv10 | 500 | Ba6Au30Zn18 | 20.105 | 74 | −490452.42839 | −0.020 | 0.0462 |
| Our DFT code | r2scan+rvv10 | 500 | Ba6Au30Zn18 | 20.105 | 10 | −490452.46982 | 0.046 | 0.0168 |
| Our DFT code | r2scan+rvv10 | 500 | Ba6Au30Zn18 | 20.105 | 74 | −490452.54002 | 0.035 | 0.0512 |
| Our DFT code | r2scan+rvv10 | 500 | Ba6Au30Zn18 | 20.105 | 10 | −490449.92527 | −1.075 | 0.0063 |
| Our DFT code | r2scan+rvv10 | 500 | Ba6Au30Zn18 | 20.105 | 10 | −490449.87988 | −0.529 | 0.0096 |
| Our DFT code | r2scan+rvv10 | 500 | Zn18Ba6Au30 | 20.105 | 10 | −490449.86314 | 0.396 | 0.0156 |
| Our DFT code | r2scan+rvv10 | 500 | Ba6Au30Zn18 | 20.105 | 74 | −490449.93264 | −1.084 | 0.0455 |
| Our DFT code | r2scan+rvv10 | 500 | Ba6Au30Zn18 | 20.105 | 74 | −490449.84179 | −0.543 | 0.0493 |
| Our DFT code | r2scan+rvv10 | 500 | Zn18Ba6Au30 | 20.105 | 74 | −490449.90582 | 0.394 | 0.0301 |
| Our DFT code | r2scan+rvv10 | 500 | Ba6Au30Zn18 | 20.105 | 10 | −490452.47044 | 0.048 | 0.0050 |
| Our DFT code | r2scan+rvv10 | 500 | Ba6Au30Zn18 | 20.105 | 74 | −490452.54022 | 0.038 | 0.0497 |
